# Phonons of SrMo5O8 in DFT: BaSrMo3PbO9

Calculated with VASP (r²SCAN+rVV10) and phonopy.

## The displacements

| Run | Atom | Displacement (Å) | Energy above the undisplaced cell (meV) | Restoring force over displacement (eV/Å²) | Electronic steps |
| --- | --- | --- | --- | --- | --- |
| 1 | O 1 | 0.0200 0.0000 0.0000 | 2.31 | 10.543 | 13 |
| 2 | O 1 | 0.0000 0.0200 0.0000 | 2.27 | 11.075 | 13 |
| 3 | O 1 | −0.0066 0.0000 0.0189 | 4.00 | 19.688 | 13 |
| 4 | O 5 | 0.0200 0.0000 0.0000 | 2.34 | 11.276 | 13 |
| 5 | O 5 | 0.0000 0.0200 0.0000 | 4.14 | 20.022 | 13 |
| 6 | O 5 | −0.0066 0.0000 0.0189 | 2.67 | 12.816 | 13 |
| 7 | O 9 | 0.0200 0.0000 0.0000 | 2.66 | 12.311 | 13 |
| 8 | O 9 | 0.0000 0.0200 0.0000 | 2.99 | 14.506 | 13 |
| 9 | O 9 | −0.0066 0.0000 0.0189 | 4.05 | 20.267 | 13 |
| 10 | O 13 | 0.0200 0.0000 0.0000 | 2.89 | 13.863 | 13 |
| 11 | O 13 | 0.0000 0.0200 0.0000 | 3.42 | 16.927 | 13 |
| 12 | O 13 | −0.0066 0.0000 0.0189 | 2.52 | 11.375 | 13 |
| 13 | O 17 | 0.0200 0.0000 0.0000 | 2.81 | 13.392 | 13 |
| 14 | O 17 | 0.0000 0.0200 0.0000 | 3.04 | 15.060 | 13 |
| 15 | O 17 | −0.0066 0.0000 0.0189 | 2.95 | 14.231 | 13 |
| 16 | O 21 | 0.0200 0.0000 0.0000 | 2.91 | 13.991 | 13 |
| 17 | O 21 | 0.0000 0.0200 0.0000 | 3.31 | 16.208 | 13 |
| 18 | O 21 | −0.0066 0.0000 0.0189 | 2.82 | 13.970 | 13 |
| 19 | O 25 | 0.0200 0.0000 0.0000 | 2.54 | 12.919 | 13 |
| 20 | O 25 | 0.0000 0.0200 0.0000 | 3.23 | 14.486 | 13 |
| 21 | O 25 | −0.0066 0.0000 0.0189 | 2.59 | 12.202 | 13 |
| 22 | O 29 | 0.0200 0.0000 0.0000 | 3.36 | 15.819 | 13 |
| 23 | O 29 | 0.0000 0.0200 0.0000 | 2.08 | 9.983 | 13 |
| 24 | O 29 | −0.0066 0.0000 0.0189 | 3.37 | 16.613 | 13 |
| 25 | Sr 33 | 0.0200 0.0000 0.0000 | 1.29 | 6.062 | 13 |
| 26 | Sr 33 | 0.0000 0.0200 0.0000 | 1.06 | 4.758 | 13 |
| 27 | Sr 33 | −0.0066 0.0000 0.0189 | 1.12 | 4.809 | 13 |
| 28 | Mo 37 | 0.0200 0.0000 0.0000 | 6.32 | 31.302 | 13 |
| 29 | Mo 37 | 0.0000 0.0200 0.0000 | 6.45 | 30.153 | 13 |
| 30 | Mo 37 | −0.0066 0.0000 0.0189 | 6.16 | 31.588 | 13 |
| 31 | Mo 41 | 0.0200 0.0000 0.0000 | 5.86 | 28.615 | 13 |
| 32 | Mo 41 | 0.0000 0.0200 0.0000 | 5.69 | 29.096 | 13 |
| 33 | Mo 41 | −0.0066 0.0000 0.0189 | 6.37 | 29.563 | 13 |
| 34 | Mo 45 | 0.0200 0.0000 0.0000 | 5.91 | 29.244 | 13 |
| 35 | Mo 45 | 0.0000 0.0200 0.0000 | 6.40 | 30.938 | 13 |
| 36 | Mo 45 | −0.0066 0.0000 0.0189 | 6.62 | 31.939 | 13 |
| 37 | Mo 49 | 0.0200 0.0000 0.0000 | 6.39 | 31.790 | 13 |
| 38 | Mo 49 | 0.0000 0.0200 0.0000 | 6.90 | 32.553 | 13 |
| 39 | Mo 49 | −0.0066 0.0000 0.0189 | 6.55 | 32.382 | 13 |
| 40 | Mo 53 | 0.0200 0.0000 0.0000 | 6.67 | 31.465 | 13 |
| 41 | Mo 53 | 0.0000 0.0200 0.0000 | 6.81 | 33.265 | 13 |
| 42 | Mo 53 | −0.0066 0.0000 0.0189 | 6.00 | 29.505 | 13 |
| 43 | O 1 | −0.0200 0.0000 −0.0000 | 2.15 | 10.570 | 13 |
| 44 | O 1 | 0.0000 −0.0200 0.0000 | 2.42 | 11.212 | 13 |
| 45 | O 1 | 0.0066 0.0000 −0.0189 | 4.26 | 20.464 | 13 |
| 46 | O 5 | −0.0200 0.0000 −0.0000 | 2.37 | 11.078 | 13 |
| 47 | O 5 | 0.0000 −0.0200 0.0000 | 4.28 | 20.908 | 13 |
| 48 | O 5 | 0.0066 0.0000 −0.0189 | 2.64 | 12.525 | 13 |
| 49 | O 9 | −0.0200 0.0000 −0.0000 | 2.56 | 12.654 | 13 |
| 50 | O 9 | 0.0000 −0.0200 0.0000 | 3.09 | 14.752 | 13 |
| 51 | O 9 | 0.0066 0.0000 −0.0189 | 4.13 | 19.433 | 13 |
| 52 | O 13 | −0.0200 0.0000 −0.0000 | 2.86 | 13.757 | 13 |
| 53 | O 13 | 0.0000 −0.0200 0.0000 | 3.64 | 17.188 | 13 |
| 54 | O 13 | 0.0066 0.0000 −0.0189 | 2.19 | 10.989 | 13 |
| 55 | O 17 | −0.0200 0.0000 −0.0000 | 2.69 | 12.926 | 13 |
| 56 | O 17 | 0.0000 −0.0200 0.0000 | 3.27 | 15.302 | 13 |
| 57 | O 17 | 0.0066 0.0000 −0.0189 | 2.93 | 13.994 | 13 |
| 58 | O 21 | −0.0200 0.0000 −0.0000 | 2.83 | 13.529 | 13 |
| 59 | O 21 | 0.0000 −0.0200 0.0000 | 3.49 | 16.638 | 13 |
| 60 | O 21 | 0.0066 0.0000 −0.0189 | 2.97 | 13.795 | 13 |
| 61 | O 25 | −0.0200 0.0000 −0.0000 | 2.80 | 12.606 | 13 |
| 62 | O 25 | 0.0000 −0.0200 0.0000 | 2.84 | 14.670 | 13 |
| 63 | O 25 | 0.0066 0.0000 −0.0189 | 2.45 | 11.863 | 13 |
| 64 | O 29 | −0.0200 0.0000 −0.0000 | 3.16 | 15.588 | 13 |
| 65 | O 29 | 0.0000 −0.0200 0.0000 | 2.14 | 9.955 | 13 |
| 66 | O 29 | 0.0066 0.0000 −0.0189 | 3.38 | 15.968 | 13 |
| 67 | Sr 33 | −0.0200 0.0000 −0.0000 | 1.32 | 5.823 | 13 |
| 68 | Sr 33 | 0.0000 −0.0200 0.0000 | 1.07 | 4.750 | 13 |
| 69 | Sr 33 | 0.0066 0.0000 −0.0189 | 1.10 | 5.095 | 13 |
| 70 | Mo 37 | −0.0200 0.0000 −0.0000 | 6.40 | 31.125 | 13 |
| 71 | Mo 37 | 0.0000 −0.0200 0.0000 | 5.78 | 29.854 | 13 |
| 72 | Mo 37 | 0.0066 0.0000 −0.0189 | 6.69 | 31.524 | 13 |
| 73 | Mo 41 | −0.0200 0.0000 −0.0000 | 5.95 | 29.254 | 13 |
| 74 | Mo 41 | 0.0000 −0.0200 0.0000 | 6.09 | 28.630 | 13 |
| 75 | Mo 41 | 0.0066 0.0000 −0.0189 | 5.68 | 29.511 | 13 |
| 76 | Mo 45 | −0.0200 0.0000 −0.0000 | 6.15 | 29.870 | 13 |
| 77 | Mo 45 | 0.0000 −0.0200 0.0000 | 6.18 | 30.735 | 13 |
| 78 | Mo 45 | 0.0066 0.0000 −0.0189 | 6.34 | 31.642 | 13 |
| 79 | Mo 49 | −0.0200 0.0000 −0.0000 | 6.53 | 31.609 | 13 |
| 80 | Mo 49 | 0.0000 −0.0200 0.0000 | 6.27 | 32.097 | 13 |
| 81 | Mo 49 | 0.0066 0.0000 −0.0189 | 6.63 | 32.300 | 13 |
| 82 | Mo 53 | −0.0200 0.0000 −0.0000 | 6.16 | 31.481 | 13 |
| 83 | Mo 53 | 0.0000 −0.0200 0.0000 | 6.72 | 33.205 | 13 |
| 84 | Mo 53 | 0.0066 0.0000 −0.0189 | 6.10 | 29.801 | 13 |

## The run that the report quotes

```
DAV:   7    -0.920148565332E+03   -0.86632E-03   -0.10427E-02  7840   0.567E-01    0.317E-01
DAV:   8    -0.920148760575E+03   -0.19524E-03   -0.17794E-03  7784   0.278E-01    0.212E-01
DAV:   9    -0.920148824399E+03   -0.63823E-04   -0.60048E-04  7624   0.167E-01    0.691E-02
DAV:  10    -0.920148811547E+03    0.12852E-04   -0.20576E-04  8024   0.109E-01    0.343E-02
DAV:  11    -0.920148800911E+03    0.10635E-04   -0.58799E-05  7640   0.526E-02    0.209E-02
DAV:  12    -0.920148801560E+03   -0.64875E-06   -0.17543E-05  6864   0.193E-02    0.123E-02
DAV:  13    -0.920148800632E+03    0.92784E-06   -0.20853E-06  3736   0.142E-02
   1 F= -.92014880E+03 E0= -.92014880E+03  d E =-.729776E-09
```

```
  FREE ENERGIE OF THE ION-ELECTRON SYSTEM (eV)
  ---------------------------------------------------
  free  energy   TOTEN  =      -920.14880063 eV

  energy  without entropy=     -920.14880063  energy(sigma->0) =     -920.14880063
 POSITION                                       TOTAL-FORCE (eV/Angst)
 -----------------------------------------------------------------------------------
      5.61254      0.05198      3.19436        -0.004602      0.007545      0.005149
      0.26933      4.62831      1.50376         0.002741      0.002570     -0.001495
     -1.37542      9.10069      6.19945         0.003253     -0.001701     -0.000529
      3.96778      4.52436      7.89005        -0.004398     -0.002537      0.001804
      2.35985      7.10881      4.09901        -0.000114      0.001859      0.002467
      3.52203      2.53247      0.59911        -0.000463     -0.015980     -0.003105
      1.87727      2.04386      5.29479        -0.001315     -0.003192     -0.000862
      0.71509      6.62020      8.79470        -0.022413      0.150390      0.039943
      1.27849      0.00123      6.90980        -0.004739      0.007689      0.005435
      1.31388      4.57756      7.17969         0.003843      0.003586     -0.005436
      2.95863      9.15144      2.48401        -0.004204      0.023130      0.027683
      2.92324      4.57511      2.21411        -0.006579     -0.006742      0.011959
      5.07330      6.81427      4.88427         0.000209      0.006133     -0.005654
     -2.48094      2.23794      9.20522        -0.001516     -0.001206      0.002814
     -0.83618      2.33840      4.50954         0.000092     -0.005933      0.008822
      6.71806      6.91473      0.18858         0.005817      0.004516     -0.009147
      0.20664      6.87096      5.81008        -0.004656      0.010773      0.001772
      2.38573      2.29463      8.27941         0.007447      0.004010      0.003953
      4.03048      2.28171      3.58373        -0.005971     -0.004543      0.007347
      1.85139      6.85804      1.11439         0.053167      0.110735     -0.029247
      2.92076      6.88858      6.73434         0.000679      0.007886      0.006845
     -0.32840      2.31225      7.35515        -0.006303      0.000766     -0.002669
      1.31636      2.26409      2.65946        -0.000778     -0.000140      0.009940
      4.56551      6.84042      2.03866        -0.025792      0.130442     -0.062955
     -0.30539      6.94638      3.07006         0.008448     -0.003765     -0.001127
      6.18726      2.37005      1.62806        -0.004895     -0.013175     -0.005424
      4.54250      2.20629      6.32374        -0.006950      0.007138      0.000908
     -1.95014      6.78262      7.76575         0.005864      0.015573     -0.003848
      3.92412      9.13907      7.80913        -0.001294      0.006191     -0.001413
     -1.33176      4.56273      6.28036         0.004015      0.001743     -0.000367
      0.31300      0.01360      1.58467         0.005189      0.003439      0.001061
      5.56887      4.58994      3.11345        -0.002774     -0.001557      0.002797
      5.54400      4.60869      0.36472        -0.006579      0.011165      0.001589
      0.33787      0.03235      4.33340        -0.002884      0.000795      0.002092
     -1.30689      4.54398      9.02909         0.005717      0.014861      0.007327
      3.89925      9.12032      5.06040         0.002913     -0.001106      0.003421
     -2.40898      8.12034      9.23316         0.011953     -0.067688      0.025906
      5.00134      3.54401      4.85633        -0.002667     -0.015840     -0.018131
      6.64609      1.03233      0.16065        -0.005563      0.034510     -0.016619
     -0.76422      5.60866      4.53747        -0.001816      0.014917      0.016452
      6.02332      8.09209      1.69997        -0.018528     -0.034518     -0.008126
     -0.14145      3.51575      2.99815         0.003772      0.009149      0.015513
     -1.78621      1.06058      7.69384         0.000758      0.006260      0.018727
      4.37857      5.63692      6.39565         0.001353     -0.011997     -0.014868
      2.17062      7.99707      8.33293        -0.022284     -0.040009      0.005058
      0.42174      3.42074      5.75656        -0.003751     -0.004412      0.003526
      2.06650      1.15560      1.06088        -0.088258      0.122916      0.000038
      3.81537      5.73193      3.63724         0.001467      0.019989     -0.031554
     -0.27294      7.94841      7.51424         0.013668     -0.036946      0.007948
      2.86530      3.37207      6.57526        -0.004889     -0.012658     -0.003669
      4.51006      1.20426      1.87957         0.060613      0.106119      0.039384
      1.37182      5.78060      2.81855         0.024570      0.037776     -0.028021
      3.46138      8.05442      0.81385        -0.002579     -0.666884      0.035133
      2.42049      3.45808      3.88427         0.012035     -0.006342      0.004530
      0.77573      1.11825      8.57996         0.042513      0.069526     -0.074460
      1.81663      5.69459      5.50953        -0.012542      0.004773      0.001381
 -----------------------------------------------------------------------------------
    total drift:                               -0.000501     -0.001190     -0.000020
```

## Frequencies at the wave vectors that the supercell holds, in THz
